# Phonons of S4 in DFT: NaZn2AsSe

Calculated with VASP (r²SCAN+rVV10) and phonopy.

## The displacements

| Run | Atom | Displacement (Å) | Energy above the undisplaced cell (meV) | Restoring force over displacement (eV/Å²) | Electronic steps |
| --- | --- | --- | --- | --- | --- |
| 1 | Na 1 | −0.0023 −0.0118 0.0160 | 0.62 | 2.259 | 16 |
| 2 | Na 8 | −0.0023 −0.0118 0.0160 | 0.55 | 1.994 | 16 |
| 3 | Zn 15 | −0.0023 −0.0118 0.0160 | 1.72 | 5.551 | 13 |
| 4 | Zn 22 | −0.0023 −0.0118 0.0160 | 1.01 | 4.077 | 16 |
| 5 | As 43 | −0.0023 −0.0118 0.0160 | 1.56 | 8.531 | 16 |
| 6 | Se 57 | −0.0023 −0.0118 0.0160 | 0.94 | 4.903 | 12 |
| 7 | Zn 15 | 0.0023 0.0118 −0.0160 | 0.77 | 5.382 | 16 |
| 8 | Zn 22 | 0.0023 0.0118 −0.0160 | 0.95 | 4.196 | 16 |
| 9 | As 43 | 0.0023 0.0118 −0.0160 | 2.21 | 8.689 | 17 |
| 10 | Se 57 | 0.0023 0.0118 −0.0160 | 1.31 | 4.820 | 16 |
| 11 | Na 1 | 0.0023 0.0118 −0.0160 | 0.62 | 2.260 | 16 |
| 12 | Na 8 | 0.0023 0.0118 −0.0160 | 0.55 | 1.993 | 16 |

## The run that the report quotes

```
DAV:  10    -0.730017069090E+03    0.88550E-04   -0.70393E-05  8440   0.145E-01    0.136E-02
DAV:  11    -0.730016996019E+03    0.73071E-04   -0.11480E-04  7536   0.106E-01    0.924E-03
DAV:  12    -0.730016998108E+03   -0.20897E-05   -0.32157E-05  5728   0.845E-02    0.456E-03
DAV:  13    -0.730017000552E+03   -0.24434E-05   -0.64059E-06  5088   0.308E-02    0.112E-03
DAV:  14    -0.730016994144E+03    0.64074E-05   -0.39120E-06  4984   0.180E-02    0.143E-03
DAV:  15    -0.730016988046E+03    0.60985E-05   -0.12997E-06  4064   0.125E-02    0.779E-04
DAV:  16    -0.730016987133E+03    0.91296E-06   -0.64939E-07  4008   0.640E-03 
   1 F= -.73001699E+03 E0= -.73001699E+03  d E =-.118011E-28
```

```
  FREE ENERGIE OF THE ION-ELECTRON SYSTEM (eV)
  ---------------------------------------------------
  free  energy   TOTEN  =      -730.0169871330 eV

  energy  without entropy=     -730.0169871330  energy(sigma->0) =     -730.01698713
 POSITION                                       TOTAL-FORCE (eV/Angst)
 -----------------------------------------------------------------------------------
      0.00000      0.00000      0.00000        -0.006749     -0.003501      0.006471
      2.05040    -10.65417      0.00000         0.008253     -0.002633      0.006306
      6.15119    -10.65417      0.00000        -0.001320     -0.002468      0.001235
      4.10079    -14.20556      0.00000        -0.001676      0.002495      0.001232
      0.00000     -7.10278      0.00000         0.001781      0.001382     -0.000732
      4.10079     -7.10278      0.00000        -0.003013      0.000040     -0.000568
      2.05040     -3.55139      0.00000         0.001278     -0.002224     -0.000711
      0.00000      0.00000      7.23053        -0.000187     -0.000666     -0.001075
      2.05040    -10.65417      7.23053         0.003407     -0.000767     -0.000521
      6.15119    -10.65417      7.23053        -0.001581     -0.002808      0.000076
      4.10079    -14.20556      7.23053        -0.002679      0.003471     -0.000593
      0.00000     -7.10278      7.23053         0.001513      0.003542     -0.001996
      4.10079     -7.10278      7.23053        -0.002146      0.000655     -0.001887
      2.05040     -3.55139      7.23053         0.001695     -0.003271     -0.001514
      0.00000     -9.47038     10.06900        -0.001016     -0.001444      0.036082
      4.10080     -9.47038     10.06900         0.002372      0.001247     -0.027073
      0.00000     -2.36760     10.06900         0.000080     -0.000545     -0.026370
      6.15119    -13.02177     10.06900         0.002242      0.001452     -0.028126
      2.05040     -5.91899     10.06900        -0.000086      0.002862     -0.027940
      6.15119     -5.91899     10.06900        -0.002503     -0.002139     -0.026341
      2.05040    -13.02177     10.06900        -0.001280     -0.001986     -0.027156
      6.15119    -15.38936     12.16420         0.029852     -0.020761      0.000593
      2.05039     -8.28658     12.16420        -0.048546     -0.030788      0.003785
      6.15119     -8.28658     12.16420         0.000249     -0.000056     -0.005045
      4.10079    -11.83797     12.16420        -0.001735     -0.000456     -0.006087
     -0.00000     -4.73519     12.16420        -0.000786      0.002325     -0.004649
      4.10079     -4.73519     12.16420         0.003250      0.000040     -0.005674
     -0.00000    -11.83797     12.16420        -0.000353     -0.050880     -0.012573
      0.00000     -9.47038      2.29685         0.000550     -0.000068      0.003391
      4.10080     -9.47038      2.29685        -0.000662     -0.000254      0.004939
      0.00000     -2.36760      2.29685         0.000562     -0.000168      0.005247
      6.15119    -13.02177      2.29685        -0.000693     -0.000211      0.005074
      2.05040     -5.91899      2.29685         0.000081     -0.000643      0.005621
      6.15119     -5.91899      2.29685         0.000059      0.000855      0.005096
      2.05040    -13.02177      2.29685        -0.000156      0.000608      0.005056
      6.15119    -15.38936      4.39205        -0.001234      0.000183      0.027841
      2.05039     -8.28658      4.39205         0.000495     -0.002169      0.027849
      6.15119     -8.28658      4.39205         0.000693     -0.000822      0.029060
      4.10079    -11.83797      4.39205        -0.000081     -0.000162      0.028731
     -0.00000     -4.73519      4.39205        -0.002175      0.001121      0.029092
      4.10079     -4.73519      4.39205         0.001986      0.001473      0.029026
     -0.00000    -11.83797      4.39205         0.000373      0.000235      0.027696
     -0.00227     -9.48216     12.54116         0.026280      0.140896     -0.083721
      4.10080     -9.47038     12.52517         0.001858     -0.001613      0.020403
      0.00000     -2.36760     12.52517        -0.001544     -0.008302      0.019827
      6.15119    -13.02177     12.52517         0.005045     -0.006538      0.020508
      2.05040     -5.91899     12.52517        -0.006724     -0.006045      0.020655
      6.15119     -5.91899     12.52517        -0.004897     -0.000606      0.020107
      2.05040    -13.02177     12.52517         0.000260     -0.006380      0.019950
      6.15119    -15.38936      1.93589        -0.000494      0.000479     -0.019962
      2.05039     -8.28658      1.93589         0.000545      0.000627     -0.020163
      6.15119     -8.28658      1.93589        -0.000155     -0.000105     -0.021933
      4.10079    -11.83797      1.93589         0.000319      0.000107     -0.022196
     -0.00000     -4.73519      1.93589         0.000038     -0.000198     -0.022095
      4.10079     -4.73519      1.93589        -0.000110     -0.000215     -0.022177
     -0.00000    -11.83797      1.93589         0.000097     -0.000876     -0.019352
      6.15119    -15.38936      9.09498         0.008513     -0.003180      0.018303
      2.05039     -8.28658      9.09498        -0.009196     -0.004162      0.020108
      6.15119     -8.28658      9.09498        -0.000528      0.000507      0.007936
      4.10079    -11.83797      9.09498        -0.000134     -0.000058      0.008640
     -0.00000     -4.73519      9.09498         0.000515     -0.001149      0.008505
      4.10079     -4.73519      9.09498        -0.000061     -0.000328      0.007820
     -0.00000    -11.83797      9.09498         0.000370      0.005074      0.011805
      0.00000     -9.47038      5.36608         0.000026      0.000287     -0.008034
      4.10080     -9.47038      5.36608        -0.000023      0.000023     -0.007875
      0.00000     -2.36760      5.36608        -0.000342     -0.000230     -0.008047
      6.15119    -13.02177      5.36608        -0.000059      0.000093     -0.007932
      2.05040     -5.91899      5.36608         0.000029      0.000024     -0.007957
      6.15119     -5.91899      5.36608        -0.000197     -0.000073     -0.007913
      2.05040    -13.02177      5.36608         0.000458     -0.000156     -0.008081
 -----------------------------------------------------------------------------------
    total drift:                                0.000045      0.000041     -0.000118
```

## Frequencies at the wave vectors that the supercell holds, in THz

These come from a first analysis of the same forces, which didn't restore the crystal's symmetry, and differ slightly from the report's.

(0.286, 0.143, 0.000): 1.31 1.39 1.75 1.95 2.17 2.20 2.59 2.68 2.84 2.87 3.63 4.08 4.14 4.17 4.32 4.36 4.56 4.64 4.68 4.84 5.12 5.23 5.41 5.58 6.15 6.30 7.46 7.51 8.05 8.08

Further known sources of error: the phonons' missing dipole–dipole term.
